# A search for the easiest hydrolysis for S2: Si3Ge3C10Se2S2N20F20

Its self-consistent runs, the preliminary ones and those for corrections included. Energies and band edges depend on the cutoff and k-points, and different programs and functionals share no zero
| Program | Functional | Cutoff (eV) | Cell | Å³/atom | k-points | Energy (eV) | Pressure (GPa) | Largest force (eV/Å) |
| --- | --- | --- | --- | --- | --- | --- | --- | --- |
| VASP | r2scan+rvv10 (spin) | 500 | N4 | 22.291 | 15 | −36.05273 |  | 0.8849 |
| VASP | r2scan+rvv10 | 600 | N4 | 20.298 | 9 | −36.10098 | 0.019 | 0.0264 |
| VASP | r2scan+rvv10 | 600 | N4 | 20.020 | 9 | −36.10134 | 0.048 | 0.0305 |
| VASP | r2scan+rvv10 | 600 | N4 | 20.020 | 39 | −36.10165 | −0.016 | 0.0299 |
| VASP | r2scan+rvv10 (spin) | 500 | Ge2F8 | 12.204 | 14 | −74.95175 |  | 0.1596 |
| VASP | r2scan+rvv10 | 600 | Ge2F8 | 11.506 | 12 | −74.97485 | 0.079 | 0.0029 |
| VASP | r2scan+rvv10 | 600 | Ge2F8 | 11.506 | 42 | −74.97567 | 0.035 | 0.0038 |
| VASP | r2scan+rvv10 (spin) | 500 | Si1F4 | 17.475 | 8 | −36.79527 |  | 0.0254 |
| VASP | r2scan+rvv10 | 600 | Si1F4 | 14.416 | 7 | −36.85606 | 0.001 | 0.0049 |
| VASP | r2scan+rvv10 | 600 | Si1F4 | 14.459 | 8 | −36.85616 | −0.000 | 0.0004 |
| VASP | r2scan+rvv10 | 600 | Si1F4 | 14.459 | 20 | −36.85610 | −0.087 | 0.0003 |
| VASP | r2scan+rvv10 (spin) | 500 | Ge2S4 | 24.378 | 8 | −60.55473 |  | 0.0582 |
| VASP | r2scan+rvv10 | 600 | Ge2S4 | 23.320 | 6 | −60.57655 | 0.040 | 0.0013 |
| VASP | r2scan+rvv10 | 600 | Ge2S4 | 23.320 | 22 | −60.57772 | 0.098 | 0.0071 |
| VASP | r2scan+rvv10 (spin) | 500 | Ge1F4 | 15.865 | 8 | −37.29475 |  | 0.1978 |
| VASP | r2scan+rvv10 | 600 | Ge1F4 | 14.602 | 7 | −37.30974 | −0.041 | 0.0002 |
| VASP | r2scan+rvv10 | 600 | Ge1F4 | 14.602 | 20 | −37.30936 | −0.008 | 0.0012 |
| VASP | r2scan+rvv10 | 600 | O1H2 | 650.000 | 1 | −15.06425 | −0.002 | 0.0013 |
| VASP | r2scan+rvv10 | 600 | O1H2 | 650.000 | 1 | −15.06427 | −0.002 | 0.0012 |
| VASP | r2scan+rvv10 | 600 | S1H2 | 650.000 | 1 | −14.82476 | −0.001 | 0.0002 |
| VASP | r2scan+rvv10 (spin) | 500 | Ge2O4 | 9.317 | 24 | −61.27382 |  | 0.2154 |
| VASP | r2scan+rvv10 | 600 | Ge2O4 | 9.285 | 16 | −61.29690 | −0.192 | 0.0018 |
| VASP | r2scan+rvv10 | 600 | Ge2O4 | 9.285 | 72 | −61.30058 | 0.066 | 0.0069 |
| VASP | r2scan+rvv10 (spin) | 500 | Ge2H16N4F12 | 8.667 | 6 | −203.18699 |  | 0.1526 |
| VASP | r2scan+rvv10 | 600 | Ge2H16N4F12 | 7.919 | 6 | −203.47324 | 0.103 | 0.0205 |
| VASP | r2scan+rvv10 | 600 | Ge2H16N4F12 | 7.919 | 15 | −203.47346 | −0.156 | 0.0209 |
| VASP | r2scan+rvv10 (spin) | 500 | Ge4O4F8 | 10.552 | 14 | −136.09723 |  | 0.2050 |
| VASP | r2scan+rvv10 | 600 | Ge4O4F8 | 10.511 | 8 | −136.11105 | 0.125 | 0.0172 |
| VASP | r2scan+rvv10 | 600 | Ge4O4F8 | 10.511 | 40 | −136.11224 | 0.295 | 0.0165 |
| VASP | r2scan+rvv10 (spin) | 500 | Ge4O2F10 | 11.432 | 14 | −131.68139 |  | 0.1333 |
| VASP | r2scan+rvv10 | 600 | Ge4O2F10 | 11.230 | 8 | −131.68426 | 0.014 | 0.0294 |
| VASP | r2scan+rvv10 | 600 | Ge4O2F10 | 11.230 | 42 | −131.68490 | −0.092 | 0.0299 |
| VASP | r2scan+rvv10 (spin) | 500 | Ge2H14N4F10 | 9.386 | 10 | −182.85619 |  | 0.1437 |
| VASP | r2scan+rvv10 | 600 | Ge2H14N4F10 | 8.786 | 8 | −183.02797 | 0.036 | 0.0253 |
| VASP | r2scan+rvv10 | 600 | Ge2H14N4F10 | 8.786 | 32 | −183.02685 | −0.140 | 0.0252 |
